# A search for the voltage window for Sr2EuMnCl8: Sr6Eu3Mn2CoCl24

Its self-consistent runs, the preliminary ones and those for corrections included. Energies and band edges depend on the program, functional, cutoff and k-points. VASP's pressures are less well converged than its energies
| Program | Functional | Cutoff (eV) | Cell | Å³/atom | k-points | Energy (eV) | Pressure (GPa) | Largest force (eV/Å) |
| --- | --- | --- | --- | --- | --- | --- | --- | --- |
| VASP | r2scan+rvv10 (spin) | 500 | Eu4Cl8 | 25.075 | 9 | −235.33068 |  | 0.0302 |
| VASP | r2scan+rvv10 (spin) | 600 | Eu4Cl8 | 24.428 | 6 | −235.44129 | 0.054 | 0.0033 |
| VASP | r2scan+rvv10 (spin) | 500 | Eu4Cl8 | 24.428 | 8 | −235.34396 |  | 0.0074 |
| VASP | r2scan+rvv10 (spin) | 500 | Eu4Cl8 | 24.428 | 8 | −235.35638 |  | 0.0045 |
| VASP | r2scan+rvv10 (spin) | 500 | Eu4Cl8 | 24.428 | 8 | −235.34145 |  | 0.0058 |
| VASP | r2scan+rvv10 (spin) | 500 | Eu4Cl8 | 24.428 | 8 | −235.34400 |  | 0.0056 |
| VASP | r2scan+rvv10 (spin) | 500 | Eu8Cl16 | 24.428 | 6 | −470.68820 |  | 0.0071 |
| VASP | r2scan+rvv10 (spin) | 600 | Eu4Cl8 | 24.428 | 22 | −235.44253 | 0.031 | 0.0042 |
| VASP | r2scan+rvv10 (spin) | 500 | Mn1Cl2 | 24.195 | 10 | −32.47869 |  | 0.0380 |
| VASP | r2scan+rvv10 (spin) | 600 | Mn1Cl2 | 22.569 | 8 | −32.50898 | 0.082 | 0.0157 |
| VASP | r2scan+rvv10 (spin) | 600 | Mn1Cl2 | 22.553 | 8 | −32.50903 | 0.002 | 0.0006 |
| VASP | r2scan+rvv10 (spin) | 500 | Mn2Cl4 | 22.553 | 13 | −64.99451 |  | 0.0136 |
| VASP | r2scan+rvv10 (spin) | 500 | Mn1Cl2 | 22.553 | 10 | −32.49599 |  | 0.0049 |
| VASP | r2scan+rvv10 (spin) | 500 | Mn2Cl4 | 22.553 | 8 | −64.99296 |  | 0.0046 |
| VASP | r2scan+rvv10 (spin) | 500 | Mn1Cl2 | 22.553 | 16 | −32.49585 |  | 0.0043 |
| VASP | r2scan+rvv10 (spin) | 500 | Mn2Cl4 | 22.553 | 21 | −64.99562 |  | 0.0139 |
| VASP | r2scan+rvv10 (spin) | 500 | Mn1Cl2 | 22.553 | 20 | −32.49615 |  | 0.0044 |
| VASP | r2scan+rvv10 (spin) | 500 | Mn4Cl8 | 22.553 | 13 | −129.99299 |  | 0.0293 |
| VASP | r2scan+rvv10 (spin) | 600 | Mn1Cl2 | 22.553 | 40 | −32.50900 | 0.149 | 0.0008 |
| VASP | r2scan+rvv10 (spin) | 500 | Eu1Sr4Cl10 | 28.568 | 4 | −217.69658 |  | 0.2325 |
| VASP | r2scan+rvv10 (spin) | 600 | Eu1Sr4Cl10 | 27.837 | 4 | −217.77226 | −0.000 | 0.0039 |
| VASP | r2scan+rvv10 (spin) | 500 | Eu2Sr8Cl20 | 27.837 | 7 | −435.47722 |  | 0.0055 |
| VASP | r2scan+rvv10 (spin) | 500 | Eu1Sr4Cl10 | 27.837 | 8 | −217.73949 |  | 0.0036 |
| VASP | r2scan+rvv10 (spin) | 500 | Eu1Sr4Cl10 | 27.837 | 4 | −217.73934 |  | 0.0028 |
| VASP | r2scan+rvv10 (spin) | 600 | Eu1Sr4Cl10 | 27.837 | 10 | −217.77260 | 0.073 | 0.0040 |
| VASP | r2scan+rvv10 (spin) | 500 | Cl4Eu1Sr1 | 28.695 | 9 | −98.47194 |  | 0.0427 |
| VASP | r2scan+rvv10 (spin) | 600 | Cl4Eu1Sr1 | 27.600 | 9 | −98.52616 | 0.017 | 0.0080 |
| VASP | r2scan+rvv10 (spin) | 500 | Cl8Eu2Sr2 | 27.600 | 5 | −197.00277 |  | 0.0086 |
| VASP | r2scan+rvv10 (spin) | 500 | Cl4Eu1Sr1 | 27.600 | 10 | −98.50251 |  | 0.0089 |
| VASP | r2scan+rvv10 (spin) | 500 | Cl4Eu1Sr1 | 27.600 | 9 | −98.50230 |  | 0.0088 |
| VASP | r2scan+rvv10 (spin) | 500 | Cl8Eu2Sr2 | 27.600 | 6 | −197.00473 |  | 0.0084 |
| VASP | r2scan+rvv10 (spin) | 600 | Cl4Eu1Sr1 | 27.600 | 20 | −98.52682 | 0.097 | 0.0079 |
| VASP | r2scan+rvv10 (spin) | 500 | Sr2Mn2Cl8 | 26.365 | 5 | −144.27684 |  | 0.0433 |
| VASP | r2scan+rvv10 (spin) | 600 | Sr2Mn2Cl8 | 25.740 | 5 | −144.32849 | 0.026 | 0.0086 |
| VASP | r2scan+rvv10 (spin) | 500 | Sr2Mn2Cl8 | 25.740 | 5 | −144.30629 |  | 0.0113 |
| VASP | r2scan+rvv10 (spin) | 500 | Sr2Mn2Cl8 | 25.740 | 5 | −144.29822 |  | 0.0081 |
| VASP | r2scan+rvv10 (spin) | 500 | Sr4Mn4Cl16 | 25.740 | 10 | −288.59820 |  | 0.0110 |
| VASP | r2scan+rvv10 (spin) | 500 | Sr2Mn2Cl8 | 25.740 | 9 | −144.29520 |  | 0.0074 |
| VASP | r2scan+rvv10 (spin) | 600 | Sr2Mn2Cl8 | 25.740 | 14 | −144.33657 | 0.076 | 0.0154 |
| VASP | r2scan+rvv10 (spin) | 500 | Eu1Sr4Cl10 | 28.857 | 6 | −217.67087 |  | 0.1226 |
| VASP | r2scan+rvv10 (spin) | 600 | Eu1Sr4Cl10 | 27.818 | 6 | −217.77104 | 0.036 | 0.0255 |
| VASP | r2scan+rvv10 (spin) | 500 | Eu2Sr8Cl20 | 27.818 | 8 | −435.47432 |  | 0.0251 |
| VASP | r2scan+rvv10 (spin) | 500 | Eu1Sr4Cl10 | 27.818 | 10 | −217.73800 |  | 0.0250 |
| VASP | r2scan+rvv10 (spin) | 500 | Eu1Sr4Cl10 | 27.818 | 6 | −217.73964 |  | 0.0246 |
| VASP | r2scan+rvv10 (spin) | 600 | Eu1Sr4Cl10 | 27.818 | 10 | −217.77109 | 0.097 | 0.0245 |
| VASP | r2scan+rvv10 (spin) | 500 | Mn2Sr1Cl6 | 25.849 | 7 | −104.58646 |  | 0.0279 |
| VASP | r2scan+rvv10 (spin) | 600 | Mn2Sr1Cl6 | 25.276 | 7 | −104.63004 | 0.004 | 0.0038 |
| VASP | r2scan+rvv10 (spin) | 500 | Mn2Sr1Cl6 | 25.276 | 7 | −104.59479 |  | 0.0063 |
| VASP | r2scan+rvv10 (spin) | 500 | Mn2Sr1Cl6 | 25.276 | 7 | −104.59899 |  | 0.0012 |
| VASP | r2scan+rvv10 (spin) | 500 | Mn4Sr2Cl12 | 25.276 | 4 | −209.19802 |  | 0.0023 |
| VASP | r2scan+rvv10 (spin) | 500 | Mn2Sr1Cl6 | 25.276 | 8 | −104.59686 |  | 0.0000 |
| VASP | r2scan+rvv10 (spin) | 600 | Mn2Sr1Cl6 | 25.276 | 18 | −104.63051 | 0.112 | 0.0023 |
| VASP | r2scan+rvv10 (spin) | 500 | Sr4Cl8 | 25.865 | 9 | −159.07157 |  | 0.0276 |
| VASP | r2scan+rvv10 | 600 | Sr4Cl8 | 25.288 | 6 | −159.10204 | 0.019 | 0.0057 |
| VASP | r2scan+rvv10 | 600 | Sr4Cl8 | 25.288 | 20 | −159.10289 | 0.094 | 0.0059 |
| VASP | r2scan+rvv10 (spin) | 500 | Sr1Cl2 | 28.430 | 8 | −39.74294 |  | 0.0000 |
| VASP | r2scan+rvv10 | 600 | Sr1Cl2 | 27.998 | 8 | −39.74831 | −0.010 | 0.0000 |
| VASP | r2scan+rvv10 | 600 | Sr1Cl2 | 27.998 | 16 | −39.74834 | 0.054 | 0.0000 |
| VASP | r2scan+rvv10 (spin) | 500 | Li1Cl1 | 16.998 | 10 | −14.03082 |  | 0.0000 |
| VASP | r2scan+rvv10 | 600 | Li1Cl1 | 16.451 | 10 | −14.03993 | −0.006 | 0.0000 |
| VASP | r2scan+rvv10 | 600 | Li1Cl1 | 16.451 | 35 | −14.04104 | 0.012 | 0.0000 |
| VASP | r2scan+rvv10 (spin) | 500 | Sr10Cl20 | 27.607 | 5 | −397.52460 |  | 0.0449 |
| VASP | r2scan+rvv10 | 600 | Sr10Cl20 | 26.909 | 3 | −397.60435 | 0.050 | 0.0081 |
| VASP | r2scan+rvv10 | 600 | Sr10Cl20 | 26.909 | 8 | −397.60820 | 0.094 | 0.0077 |
| VASP | r2scan+rvv10 (spin) | 500 | Li2Eu4Cl10 | 23.715 | 6 | −263.37476 |  | 0.0400 |
| VASP | r2scan+rvv10 (spin) | 600 | Li2Eu4Cl10 | 23.251 | 6 | −263.49271 | −0.020 | 0.0150 |
| VASP | r2scan+rvv10 (spin) | 500 | Li2Eu4Cl10 | 23.251 | 6 | −263.38644 |  | 0.0083 |
| VASP | r2scan+rvv10 (spin) | 500 | Li2Eu4Cl10 | 23.251 | 6 | −263.39755 |  | 0.0079 |
| VASP | r2scan+rvv10 (spin) | 500 | Li2Eu4Cl10 | 23.251 | 6 | −263.38589 |  | 0.0075 |
| VASP | r2scan+rvv10 (spin) | 500 | Li2Eu4Cl10 | 23.251 | 6 | −263.38987 |  | 0.0084 |
| VASP | r2scan+rvv10 (spin) | 600 | Li2Eu4Cl10 | 23.251 | 21 | −263.49431 | 0.040 | 0.0069 |
| VASP | r2scan+rvv10 (spin) | 500 | Li6Mn1Cl8 | 18.225 | 3 | −116.68549 |  | 0.0495 |
| VASP | r2scan+rvv10 (spin) | 600 | Li6Mn1Cl8 | 17.757 | 3 | −116.75332 | 0.022 | 0.0058 |
| VASP | r2scan+rvv10 (spin) | 500 | Li12Mn2Cl16 | 17.757 | 4 | −233.41344 |  | 0.0077 |
| VASP | r2scan+rvv10 (spin) | 500 | Li6Mn1Cl8 | 17.757 | 3 | −116.70569 |  | 0.0066 |
| VASP | r2scan+rvv10 (spin) | 600 | Li6Mn1Cl8 | 17.757 | 8 | −116.75348 | 0.126 | 0.0058 |
| VASP | r2scan+rvv10 (spin) | 500 | Li4Mn2Cl8 | 20.534 | 6 | −121.10036 |  | 0.0336 |
| VASP | r2scan+rvv10 (spin) | 600 | Li4Mn2Cl8 | 20.023 | 6 | −121.16938 | 0.043 | 0.0069 |
| VASP | r2scan+rvv10 (spin) | 500 | Li4Mn2Cl8 | 20.023 | 6 | −121.12206 |  | 0.0280 |
| VASP | r2scan+rvv10 (spin) | 500 | Li4Mn2Cl8 | 20.023 | 6 | −121.11856 |  | 0.0296 |
| VASP | r2scan+rvv10 (spin) | 500 | Li8Mn4Cl16 | 20.023 | 5 | −242.24892 |  | 0.0217 |
| VASP | r2scan+rvv10 (spin) | 600 | Li4Mn2Cl8 | 20.023 | 17 | −121.17316 | 0.085 | 0.0169 |
| VASP | r2scan+rvv10 (spin) | 500 | Li2Cl6Mn2 | 20.529 | 5 | −92.95904 |  | 0.0451 |
| VASP | r2scan+rvv10 (spin) | 600 | Li2Cl6Mn2 | 20.075 | 4 | −93.01510 | −0.003 | 0.0128 |
| VASP | r2scan+rvv10 (spin) | 500 | Li2Cl6Mn2 | 20.075 | 5 | −92.97950 |  | 0.0100 |
| VASP | r2scan+rvv10 (spin) | 500 | Li2Cl6Mn2 | 20.075 | 5 | −92.97568 |  | 0.0095 |
| VASP | r2scan+rvv10 (spin) | 500 | Li4Cl12Mn4 | 20.075 | 4 | −185.95428 |  | 0.0093 |
| VASP | r2scan+rvv10 (spin) | 500 | Li2Cl6Mn2 | 20.075 | 8 | −92.97363 |  | 0.0094 |
| VASP | r2scan+rvv10 (spin) | 600 | Li2Cl6Mn2 | 20.075 | 19 | −93.02013 | 0.077 | 0.0133 |
